# A search under pressure: YMnCNO3

DFT here is VASP in r²SCAN+rVV10.

S7 at 5 GPa, as DFT relaxed it:
P1; a 7.467, b 8.179, c 8.445, α 74.7, β 85.7, γ 73.7
Y 0.757 0.360 0.292
Y 0.048 0.846 0.932
Y 0.738 0.990 0.603
Y 0.686 0.870 0.218
Y 0.106 0.183 0.588
Y 0.715 0.232 0.895
Mn 0.090 0.510 0.238
Mn 0.121 0.337 0.904
Mn 0.066 0.671 0.562
Mn 0.081 0.041 0.228
Mn 0.763 0.625 0.911
Mn 0.716 0.560 0.567
C 0.362 0.683 0.323
C 0.414 0.160 0.300
C 0.412 0.365 0.624
C 0.395 0.840 0.664
C 0.407 0.016 0.914
C 0.420 0.474 0.013
N 0.533 0.635 0.328
N 0.190 0.734 0.317
N 0.582 0.316 0.605
N 0.244 0.410 0.649
N 0.577 0.977 0.919
N 0.236 0.057 0.906
O 0.288 0.602 0.032
O 0.880 0.022 0.088
O 0.933 0.434 0.440
O 0.939 0.101 0.429
O 0.592 0.147 0.303
O 0.298 0.284 0.346
O 0.368 0.041 0.253
O 0.798 0.787 0.461
O 0.905 0.082 0.751
O 0.924 0.750 0.760
O 0.531 0.706 0.722
O 0.425 0.992 0.597
O 0.227 0.832 0.672
O 0.866 0.423 0.785
O 0.872 0.680 0.102
O 0.995 0.326 0.124
O 0.395 0.346 0.965
O 0.592 0.463 0.044
Y has 6 or 7 N/O at 2.13–2.60 Å; Mn has 5 or 6 N/O at 1.98–2.42 Å; C has 2 or 3 N/O at 1.22–1.30 Å.

VASP's OSZICAR for S7 at 5 GPa, and the stress from its OUTCAR, to which the script adds a correction for the finite basis (the Pulay stress):
       N       E                     dE             d eps       ncg     rms          rms(c)
DAV:   1     0.763670616096E+04    0.76367E+04   -0.14834E+05 13992   0.222E+03
DAV:   2     0.100864209696E+04   -0.66281E+04   -0.62708E+04 15380   0.106E+03
DAV:   3    -0.349341779356E+03   -0.13580E+04   -0.12266E+04 21444   0.553E+02
DAV:   4    -0.620691616658E+03   -0.27135E+03   -0.24928E+03 23092   0.339E+02
DAV:   5    -0.672744323705E+03   -0.52053E+02   -0.49493E+02 22888   0.188E+02
DAV:   6    -0.683339122179E+03   -0.10595E+02   -0.10087E+02 23712   0.508E+01    0.116E+02
DAV:   7    -0.527849817677E+03    0.15549E+03   -0.14870E+02 21088   0.112E+02    0.794E+01
DAV:   8    -0.521437025851E+03    0.64128E+01   -0.52556E+01 22416   0.393E+01    0.695E+01
DAV:   9    -0.519835116360E+03    0.16019E+01   -0.34670E+01 22376   0.305E+01    0.470E+01
DAV:  10    -0.520178051292E+03   -0.34293E+00   -0.67900E+00 22032   0.292E+01    0.148E+01
DAV:  11    -0.520262682175E+03   -0.84631E-01   -0.17394E+00 22824   0.762E+00    0.339E+00
DAV:  12    -0.520237892089E+03    0.24790E-01   -0.74629E-01 22936   0.911E+00    0.179E+00
DAV:  13    -0.520245269998E+03   -0.73779E-02   -0.11960E-01 22504   0.204E+00    0.112E+00
DAV:  14    -0.520243525796E+03    0.17442E-02   -0.33624E-02 22832   0.169E+00    0.777E-01
DAV:  15    -0.520244412115E+03   -0.88632E-03   -0.14810E-02 22560   0.800E-01    0.464E-01
DAV:  16    -0.520243889349E+03    0.52277E-03   -0.69644E-03 22768   0.112E+00    0.267E-01
DAV:  17    -0.520243853695E+03    0.35655E-04   -0.15363E-03 22152   0.260E-01    0.135E-01
DAV:  18    -0.520243871346E+03   -0.17651E-04   -0.38341E-04 19280   0.112E-01    0.683E-02
DAV:  19    -0.520243870092E+03    0.12540E-05   -0.85087E-05 13536   0.839E-02
   1 F= -.52024387E+03 E0= -.52024387E+03  d E =-.970789E-56  mag=    29.9993
  in kB      43.24624    43.24610    43.19765    -0.08101    -0.00981     0.07812
  external pressure =       43.23 kB  Pullay stress =        0.00 kB

S95 at 5 GPa, as DFT relaxed it:
Pca21; a 5.221, b 11.018, c 5.491, α 90.0, β 90.0, γ 90.0
Y 4a 0.519 0.600 0.837
Mn 4a 0.558 0.918 0.733
C 4a 0.538 0.193 0.775
N 4a 0.941 0.912 0.847
O 4a 0.216 0.784 0.277
O 4a 0.886 0.720 0.700
O 4a 0.750 0.485 0.082
Y has 7 O at 2.17–2.44 Å; Mn has 4 N/O at 2.07–2.12 Å; C has 3 N/O at 1.31–1.32 Å.

VASP's OSZICAR for S95 at 5 GPa, and the stress from its OUTCAR, to which the script adds a correction for the finite basis (the Pulay stress):
       N       E                     dE             d eps       ncg     rms          rms(c)
DAV:   1     0.467962933881E+04    0.46796E+04   -0.10250E+05 12880   0.217E+03
DAV:   2     0.516741259841E+03   -0.41629E+04   -0.39300E+04 14208   0.105E+03
DAV:   3    -0.300207620761E+03   -0.81695E+03   -0.73997E+03 19832   0.524E+02
DAV:   4    -0.434966940325E+03   -0.13476E+03   -0.12650E+03 20232   0.252E+02
DAV:   5    -0.455137417679E+03   -0.20170E+02   -0.19015E+02 20616   0.902E+01
DAV:   6    -0.459596721341E+03   -0.44593E+01   -0.42328E+01 20736   0.363E+01    0.997E+01
DAV:   7    -0.351205326965E+03    0.10839E+03   -0.10018E+02 17696   0.115E+02    0.682E+01
DAV:   8    -0.347867016005E+03    0.33383E+01   -0.29780E+01 19440   0.369E+01    0.605E+01
DAV:   9    -0.346513293593E+03    0.13537E+01   -0.27785E+01 19536   0.367E+01    0.377E+01
DAV:  10    -0.346756065486E+03   -0.24277E+00   -0.42982E+00 19368   0.190E+01    0.135E+01
DAV:  11    -0.346768496761E+03   -0.12431E-01   -0.10082E+00 20240   0.615E+00    0.286E+00
DAV:  12    -0.346786125389E+03   -0.17629E-01   -0.31094E-01 19400   0.598E+00    0.152E+00
DAV:  13    -0.346788090065E+03   -0.19647E-02   -0.58722E-02 19752   0.155E+00    0.852E-01
DAV:  14    -0.346786628306E+03    0.14618E-02   -0.15411E-02 19776   0.121E+00    0.554E-01
DAV:  15    -0.346786849467E+03   -0.22116E-03   -0.50027E-03 19928   0.429E-01    0.379E-01
DAV:  16    -0.346786393007E+03    0.45646E-03   -0.17287E-03 19888   0.680E-01    0.277E-01
DAV:  17    -0.346786244868E+03    0.14814E-03   -0.67372E-04 19480   0.182E-01    0.958E-02
DAV:  18    -0.346786202586E+03    0.42282E-04   -0.17486E-04 18072   0.972E-02    0.324E-02
DAV:  19    -0.346786194726E+03    0.78601E-05   -0.63400E-05 14104   0.786E-02
   1 F= -.34678619E+03 E0= -.34678619E+03  d E =-.209843E-11  mag=    20.0001
  in kB      42.95621    42.74117    42.67528     0.00000     0.00000     0.00000
  external pressure =       42.79 kB  Pullay stress =        0.00 kB

S26 at 5 GPa, as DFT relaxed it:
P1; a 3.389, b 8.640, c 10.974, α 85.6, β 86.0, γ 84.5
Y 0.047 0.590 0.163
Y 0.970 0.465 0.654
Y 0.547 0.106 0.703
Y 0.427 0.949 0.154
Mn 0.987 0.187 0.948
Mn 0.704 0.827 0.909
Mn 0.440 0.705 0.425
Mn 0.552 0.372 0.409
C 0.405 0.500 0.930
C 0.733 0.269 0.183
C 0.157 0.066 0.440
C 0.291 0.774 0.692
N 0.594 0.395 0.217
N 0.879 0.145 0.147
N 0.169 0.861 0.773
N 0.428 0.688 0.614
O 0.548 0.607 0.988
O 0.995 0.543 0.432
O 0.495 0.711 0.243
O 0.200 0.404 0.995
O 0.985 0.833 0.068
O 0.460 0.499 0.815
O 0.077 0.035 0.555
O 0.513 0.053 0.931
O 0.516 0.333 0.590
O 0.300 0.955 0.372
O 0.001 0.234 0.767
O 0.105 0.205 0.392
Y has 7 or 8 N/O at 2.16–2.62 Å; Mn has 5 or 6 N/O at 1.98–2.40 Å; C has 2 or 3 N/O at 1.21–1.31 Å.

VASP's OSZICAR for S26 at 5 GPa, and the stress from its OUTCAR, to which the script adds a correction for the finite basis (the Pulay stress):
       N       E                     dE             d eps       ncg     rms          rms(c)
DAV:   1     0.477229052911E+04    0.47723E+04   -0.10277E+05 15384   0.221E+03
DAV:   2     0.549219131159E+03   -0.42231E+04   -0.40087E+04 16970   0.105E+03
DAV:   3    -0.288274619570E+03   -0.83749E+03   -0.75905E+03 23624   0.529E+02
DAV:   4    -0.431676387032E+03   -0.14340E+03   -0.13479E+03 24666   0.262E+02
DAV:   5    -0.453110467596E+03   -0.21434E+02   -0.20451E+02 24872   0.937E+01
DAV:   6    -0.457835335691E+03   -0.47249E+01   -0.45096E+01 24992   0.386E+01    0.949E+01
DAV:   7    -0.351809289081E+03    0.10603E+03   -0.10539E+02 22232   0.116E+02    0.630E+01
DAV:   8    -0.348081442325E+03    0.37278E+01   -0.31224E+01 23600   0.377E+01    0.554E+01
DAV:   9    -0.346565416335E+03    0.15160E+01   -0.25649E+01 23208   0.347E+01    0.372E+01
DAV:  10    -0.346842521387E+03   -0.27711E+00   -0.45729E+00 22912   0.259E+01    0.127E+01
DAV:  11    -0.346862658478E+03   -0.20137E-01   -0.12455E+00 24136   0.729E+00    0.319E+00
DAV:  12    -0.346854493296E+03    0.81652E-02   -0.48439E-01 23064   0.926E+00    0.152E+00
DAV:  13    -0.346858291410E+03   -0.37981E-02   -0.74697E-02 23520   0.214E+00    0.922E-01
DAV:  14    -0.346856348902E+03    0.19425E-02   -0.22517E-02 23680   0.205E+00    0.691E-01
DAV:  15    -0.346857135556E+03   -0.78665E-03   -0.83259E-03 23752   0.678E-01    0.398E-01
DAV:  16    -0.346856544393E+03    0.59116E-03   -0.45721E-03 23688   0.112E+00    0.209E-01
DAV:  17    -0.346856501298E+03    0.43095E-04   -0.90801E-04 23640   0.211E-01    0.126E-01
DAV:  18    -0.346856473251E+03    0.28046E-04   -0.25596E-04 21656   0.129E-01    0.435E-02
DAV:  19    -0.346856465912E+03    0.73389E-05   -0.36620E-05 13680   0.613E-02
   1 F= -.34685647E+03 E0= -.34685647E+03  d E =-.125991E-16  mag=    19.9995
  in kB      43.19168    43.40549    43.39851    -0.07832     0.17398     0.00904
  external pressure =       43.33 kB  Pullay stress =        0.00 kB

S17 at 5 GPa, as DFT relaxed it:
P1; a 3.507, b 6.770, c 14.412, α 78.7, β 89.2, γ 75.8
Y 0.086 0.970 0.584
Y 0.223 0.710 0.923
Y 0.562 0.991 0.066
Y 0.717 0.761 0.407
Mn 0.870 0.278 0.888
Mn 0.388 0.429 0.557
Mn 0.285 0.264 0.388
Mn 0.866 0.416 0.088
C 0.438 0.194 0.735
C 0.853 0.714 0.748
C 0.037 0.076 0.244
C 0.442 0.602 0.242
N 0.476 0.161 0.653
N 0.404 0.221 0.815
N 0.995 0.109 0.157
N 0.080 0.041 0.329
O 0.745 0.698 0.668
O 0.769 0.602 0.828
O 0.056 0.843 0.758
O 0.064 0.005 0.975
O 0.231 0.720 0.501
O 0.409 0.359 0.997
O 0.612 0.750 0.218
O 0.398 0.480 0.189
O 0.324 0.571 0.329
O 0.571 0.030 0.487
O 0.724 0.699 0.013
O 0.901 0.394 0.480
Y has 7 or 8 N/O at 2.17–2.64 Å; Mn has 4 or 5 N/O at 1.93–2.30 Å; C has 2 or 3 N/O at 1.21–1.32 Å.

VASP's OSZICAR for S17 at 5 GPa, and the stress from its OUTCAR, to which the script adds a correction for the finite basis (the Pulay stress):
       N       E                     dE             d eps       ncg     rms          rms(c)
DAV:   1     0.476034036917E+04    0.47603E+04   -0.10202E+05 20712   0.219E+03
DAV:   2     0.550995276652E+03   -0.42093E+04   -0.39995E+04 22970   0.105E+03
DAV:   3    -0.287187910238E+03   -0.83818E+03   -0.75882E+03 32066   0.527E+02
DAV:   4    -0.431385482015E+03   -0.14420E+03   -0.13607E+03 33608   0.268E+02
DAV:   5    -0.452388702083E+03   -0.21003E+02   -0.20140E+02 33840   0.929E+01
DAV:   6    -0.456983036915E+03   -0.45943E+01   -0.43989E+01 34080   0.393E+01    0.924E+01
DAV:   7    -0.352230644859E+03    0.10475E+03   -0.10248E+02 30384   0.112E+02    0.626E+01
DAV:   8    -0.347772609160E+03    0.44580E+01   -0.33793E+01 32224   0.380E+01    0.551E+01
DAV:   9    -0.346764684412E+03    0.10079E+01   -0.24325E+01 31952   0.301E+01    0.370E+01
DAV:  10    -0.346881153162E+03   -0.11647E+00   -0.46152E+00 31344   0.298E+01    0.122E+01
DAV:  11    -0.346927667875E+03   -0.46515E-01   -0.13277E+00 33432   0.756E+00    0.303E+00
DAV:  12    -0.346891825750E+03    0.35842E-01   -0.49291E-01 31584   0.971E+00    0.145E+00
DAV:  13    -0.346894021620E+03   -0.21959E-02   -0.75340E-02 32096   0.204E+00    0.859E-01
DAV:  14    -0.346892913127E+03    0.11085E-02   -0.19244E-02 32040   0.162E+00    0.588E-01
DAV:  15    -0.346893356752E+03   -0.44363E-03   -0.84316E-03 32592   0.774E-01    0.393E-01
DAV:  16    -0.346893057077E+03    0.29968E-03   -0.35320E-03 32640   0.923E-01    0.204E-01
DAV:  17    -0.346893017615E+03    0.39462E-04   -0.86928E-04 30952   0.225E-01    0.108E-01
DAV:  18    -0.346892986622E+03    0.30994E-04   -0.18319E-04 28800   0.115E-01    0.651E-02
DAV:  19    -0.346892962799E+03    0.23823E-04   -0.63686E-05 22176   0.709E-02    0.329E-02
DAV:  20    -0.346892955243E+03    0.75557E-05   -0.12520E-05 15840   0.534E-02
   1 F= -.34689296E+03 E0= -.34689296E+03  d E =-.184122E-22  mag=    19.9997
  in kB      43.67304    43.30683    43.45505     0.04680     0.01397     0.43401
  external pressure =       43.48 kB  Pullay stress =        0.00 kB

YMnO3 at 5 GPa, as DFT relaxed it:
Pnma; a 5.659, b 7.393, c 5.203, α 90.0, β 90.0, γ 90.0
Y 4c 0.578 0.750 0.019
Mn 4a 0.500 0.500 0.500
O 4c 0.965 0.750 0.891
O 8d 0.816 0.553 0.301
Y has 8 O at 2.22–2.58 Å; Mn has 6 O at 1.92–2.11 Å.

VASP's OSZICAR for YMnO3 at 5 GPa, and the stress from its OUTCAR, to which the script adds a correction for the finite basis (the Pulay stress):
       N       E                     dE             d eps       ncg     rms          rms(c)
DAV:   1     0.402030933826E+04    0.40203E+04   -0.87405E+04 11216   0.249E+03
DAV:   2     0.486568472938E+03   -0.35337E+04   -0.33634E+04 11320   0.113E+03
DAV:   3    -0.224891300938E+03   -0.71146E+03   -0.63939E+03 15680   0.568E+02
DAV:   4    -0.352613097382E+03   -0.12772E+03   -0.11802E+03 16492   0.269E+02
DAV:   5    -0.371643186357E+03   -0.19030E+02   -0.18512E+02 16512   0.111E+02
DAV:   6    -0.375303825733E+03   -0.36606E+01   -0.35882E+01 16696   0.377E+01    0.837E+01
DAV:   7    -0.281996979567E+03    0.93307E+02   -0.69699E+01 14584   0.118E+02    0.598E+01
DAV:   8    -0.275055672820E+03    0.69413E+01   -0.71564E+01 15528   0.944E+01    0.505E+01
DAV:   9    -0.275606954305E+03   -0.55128E+00   -0.84863E+00 15432   0.389E+01    0.443E+01
DAV:  10    -0.275657919049E+03   -0.50965E-01   -0.40846E+00 15624   0.236E+01    0.666E+00
DAV:  11    -0.275578321003E+03    0.79598E-01   -0.96592E-01 15984   0.108E+01    0.415E+00
DAV:  12    -0.275569955039E+03    0.83660E-02   -0.45981E-01 16384   0.577E+00    0.153E+00
DAV:  13    -0.275567042891E+03    0.29121E-02   -0.89184E-02 15200   0.353E+00    0.118E+00
DAV:  14    -0.275570512809E+03   -0.34699E-02   -0.29271E-02 16096   0.135E+00    0.905E-01
DAV:  15    -0.275570447907E+03    0.64901E-04   -0.10771E-02 15728   0.148E+00    0.213E-01
DAV:  16    -0.275570525595E+03   -0.77687E-04   -0.25803E-03 15904   0.349E-01    0.154E-01
DAV:  17    -0.275570537738E+03   -0.12143E-04   -0.67777E-04 15688   0.249E-01    0.900E-02
DAV:  18    -0.275570541319E+03   -0.35805E-05   -0.19438E-04 14696   0.121E-01    0.185E-02
DAV:  19    -0.275570555243E+03   -0.13924E-04   -0.47034E-05 10336   0.596E-02    0.102E-02
DAV:  20    -0.275570559768E+03   -0.45254E-05   -0.11571E-05  8336   0.523E-02
   1 F= -.27557056E+03 E0= -.27557053E+03  d E =-.630771E-04  mag=    16.0001
  in kB      41.92375    41.54708    40.99232     0.00000     0.00000     0.00000
  external pressure =       41.49 kB  Pullay stress =        0.00 kB

N at 5 GPa, as DFT relaxed it:
R-3c; a 8.157, b 8.157, c 11.337, α 90.0, β 90.0, γ 120.0
N 36f 0.125 0.727 0.947
N 12c 0.333 0.667 0.118
N–N contacts of 1.09–1.10 Å.

VASP's OSZICAR for N at 5 GPa, and the stress from its OUTCAR, to which the script adds a correction for the finite basis (the Pulay stress):
       N       E                     dE             d eps       ncg     rms          rms(c)
DAV:   1    -0.143407971632E+03   -0.14341E+03   -0.27882E+00  4720   0.215E+01    0.130E+00
DAV:   2    -0.143397885663E+03    0.10086E-01   -0.82923E-02  5104   0.190E+00    0.694E-01
DAV:   3    -0.143396394320E+03    0.14913E-02   -0.16112E-02  5996   0.930E-01    0.141E-01
DAV:   4    -0.143396440561E+03   -0.46240E-04   -0.40082E-04  5824   0.157E-01    0.537E-02
DAV:   5    -0.143396447496E+03   -0.69350E-05   -0.55401E-05  5182   0.421E-02    0.689E-03
DAV:   6    -0.143396447158E+03    0.33761E-06   -0.19169E-06  2432   0.151E-02
   1 F= -.14339645E+03 E0= -.14339645E+03  d E =-.225706E-12
  in kB      45.68803    45.68803    46.10075    -0.00000     0.00000     0.00000
  external pressure =       45.83 kB  Pullay stress =        0.00 kB

C at 5 GPa, as DFT relaxed it:
P63/mmc; a 2.445, b 2.445, c 6.180, α 90.0, β 90.0, γ 120.0
C 2b 0.000 0.000 0.750
C 2d 0.333 0.667 0.750
C has 3 neighbours at 1.41 Å.

VASP's OSZICAR for C at 5 GPa, and the stress from its OUTCAR, to which the script adds a correction for the finite basis (the Pulay stress):
       N       E                     dE             d eps       ncg     rms          rms(c)
DAV:   1    -0.394670274196E+02   -0.39467E+02   -0.58478E-01  6912   0.960E+00    0.562E-01
DAV:   2    -0.394641348015E+02    0.28926E-02   -0.76838E-03  7488   0.728E-01    0.327E-01
DAV:   3    -0.394634475914E+02    0.68721E-03   -0.16805E-03  8296   0.347E-01    0.406E-02
DAV:   4    -0.394634552640E+02   -0.76726E-05   -0.72177E-05  8032   0.596E-02    0.143E-02
DAV:   5    -0.394634556617E+02   -0.39770E-06   -0.22799E-06  7880   0.143E-02
   1 F= -.39463456E+02 E0= -.39463436E+02  d E =-.387779E-04
  in kB      48.63520    48.63520    45.92266     0.00000     0.00000     0.00000
  external pressure =       47.73 kB  Pullay stress =        0.00 kB

Further known sources of error: forms, sites, paths or phases that the search missed.
